# Powder patterns and thermal motion: K12Mg4Zn3Sn5F36, polymorph S60

DFT here is VASP in r²SCAN+rVV10.

The nominal charges in K12Mg4Zn3Sn5F36 are K +1, Mg +2, Zn +2, Sn +2 and F -1.

Conventional cell of polymorph S60 at 300 K, from DFT's static cell and the learned potential's expansion by zero-point and thermal motion together
| Space group | a (Å) | b | c | α (°) | β | γ |
| --- | --- | --- | --- | --- | --- | --- |
| P1 | 8.022 | 8.055 | 15.368 | 89.6 | 75.1 | 89.7 |

Its highest X-ray peaks from 2θ = 3.1° to 70°, simulated for a wavelength of 1.5406 Å and lines 0.12° wide, each given by the reflection that adds the most at its top, and how far the learned potential's own cell would shift that
| h k l | d (Å) | 2θ (°) | Peak's height (highest = 100) | Shift in 2θ (°) |
| --- | --- | --- | --- | --- |
| 0 0 1 | 14.853 | 5.95 | 74 | −0.05 |
| 1 −1 0 | 5.577 | 15.88 | 77 | −0.03 |
| 2 0 4 | 3.110 | 28.68 | 100 | −0.09 |
| 2 2 1 | 2.849 | 31.38 | 49 | −0.04 |
| 2 −2 1 | 2.835 | 31.53 | 49 | −0.03 |
| 4 0 2 | 2.006 | 45.17 | 55 | −0.03 |

Mean square displacements in S60 at 300 K, in the learned potential (Å²)
| F | Mg | K | Zn | Sn |
| --- | --- | --- | --- | --- |
| 0.0202 | 0.0078 | 0.0189 | 0.0079 | 0.0193 |

Limits and warnings
Texture, absorption, anomalous scattering and diffuse scattering are left out.
In S60 49% of the rms force at 600 K isn't harmonic, so its values at that temperature and above are rough.
For K in S60 44% of the rms force isn't harmonic at 300 K, so that element's motion is rough from there.
No separate long-range electric term is added to the phonons, so the splitting of longitudinal from transverse optical modes is missing at Γ and rough near it.
